# Self-consistent phonons for S8: PoPtO3

Its self-consistent runs, the preliminary ones and those for corrections included. Energies and band edges depend on the cutoff and k-points, and different programs and functionals share no zero. A gap that is reported also takes in k-points off these meshes. More runs aren't shown, and the results use them
| Program | Functional | Cutoff (eV) | Cell | Å³/atom | k-points | Energy (eV) | Band edges on its mesh (eV) | Pressure (GPa) | Largest force (eV/Å) |
| --- | --- | --- | --- | --- | --- | --- | --- | --- | --- |
| Our DFT code | r2scan+rvv10 | 500 | Pt4Po4O12 | 13.744 | 14 | −124547.79348 | 13.0624 14.2525 | −0.462 | 0.0559 |
| Our DFT code | r2scan+rvv10 | 500 | Pt8Po8O24 | 13.864 | 8 | −249093.30344 | 12.9471 14.1083 | −0.392 | 3.5610 |
| Our DFT code | r2scan+rvv10 | 500 | Pt8Po8O24 | 13.864 | 8 | −249093.83436 | 12.9757 14.1806 | 0.364 | 3.5508 |
| Our DFT code | r2scan+rvv10 | 500 | Pt8Po8O24 | 13.864 | 8 | −249093.53089 | 12.8828 14.1202 | −1.447 | 2.4506 |
| Our DFT code | r2scan+rvv10 | 500 | Pt8Po8O24 | 13.864 | 8 | −249093.81950 | 12.8944 14.2350 | −0.278 | 4.0429 |
| Our DFT code | r2scan+rvv10 | 500 | Pt8Po8O24 | 13.864 | 8 | −249093.85926 | 12.9986 14.2520 | 1.771 | 2.4172 |
| Our DFT code | r2scan+rvv10 | 500 | Pt8Po8O24 | 13.864 | 8 | −249093.33093 | 12.9703 14.2507 | 1.264 | 4.5946 |
| Our DFT code | r2scan+rvv10 | 500 | Pt8Po8O24 | 13.864 | 8 | −249093.60333 | 12.9276 14.2056 | −0.929 | 3.0449 |
| Our DFT code | r2scan+rvv10 | 500 | Pt8Po8O24 | 13.864 | 8 | −249093.67823 | 12.8800 14.1529 | 0.039 | 2.5435 |
| Our DFT code | r2scan+rvv10 | 500 | Pt8Po8O24 | 13.864 | 8 | −249093.60471 | 12.9235 13.9586 | −1.949 | 2.6960 |
| Our DFT code | r2scan+rvv10 | 500 | Pt8Po8O24 | 13.864 | 8 | −249093.86035 | 12.9597 14.1133 | −0.743 | 2.4323 |
| Our DFT code | r2scan+rvv10 | 500 | Pt8Po8O24 | 13.864 | 8 | −249093.77374 | 12.8783 14.1339 | −0.833 | 2.4809 |
| Our DFT code | r2scan+rvv10 | 500 | Pt8Po8O24 | 13.864 | 8 | −249094.21235 | 12.9804 14.1362 | −1.183 | 2.1124 |
| Our DFT code | r2scan+rvv10 | 500 | Pt8Po8O24 | 13.864 | 8 | −249093.79498 | 12.8341 14.0723 | −1.180 | 2.9205 |
| Our DFT code | r2scan+rvv10 | 500 | Pt8Po8O24 | 13.864 | 8 | −249093.54094 | 12.9460 14.1810 | −0.615 | 2.0431 |
